# A search for the easiest sulfiding for S1: Er3Al4O4F13

Its self-consistent runs, the preliminary ones and those for corrections included. Energies and band edges depend on the cutoff and k-points, and different programs and functionals share no zero
| Program | Functional | Cutoff (eV) | Cell | Å³/atom | k-points | Energy (eV) | Pressure (GPa) | Largest force (eV/Å) |
| --- | --- | --- | --- | --- | --- | --- | --- | --- |
| VASP | r2scan+rvv10 (spin) | 500 | Al2F6 | 10.828 | 13 | −61.48663 |  | 0.0070 |
| VASP | r2scan+rvv10 | 600 | Al2F6 | 10.349 | 10 | −61.48807 | 0.080 | 0.0012 |
| VASP | r2scan+rvv10 | 600 | Al2F6 | 10.349 | 40 | −61.48835 | 0.126 | 0.0000 |
| VASP | r2scan+rvv10 (spin) | 500 | Al4O6 | 8.514 | 13 | −95.09788 |  | 0.0292 |
| VASP | r2scan+rvv10 | 600 | Al4O6 | 8.441 | 10 | −95.10422 | 0.030 | 0.0027 |
| VASP | r2scan+rvv10 | 600 | Al4O6 | 8.441 | 32 | −95.10554 | 0.064 | 0.0028 |
| VASP | r2scan+rvv10 | 600 | S1H2 | 650.000 | 1 | −14.82476 | −0.001 | 0.0001 |
| VASP | r2scan+rvv10 | 600 | S1H2 | 650.000 | 1 | −14.82476 | −0.001 | 0.0002 |
| VASP | r2scan+rvv10 | 600 | O1H2 | 650.000 | 1 | −15.06425 | −0.002 | 0.0013 |
| VASP | r2scan+rvv10 | 600 | O1H2 | 650.000 | 1 | −15.06427 | −0.002 | 0.0012 |
| VASP | r2scan+rvv10 (spin, 4f in the core) | 500 | Er2S2F2 | 15.804 | 12 | −108.98298 |  | 0.1709 |
| VASP | r2scan+rvv10 (4f in the core) | 600 | Er2S2F2 | 15.483 | 9 | −108.98199 | 0.164 | 0.0197 |
| VASP | r2scan+rvv10 (4f in the core) | 600 | Er2S2F2 | 15.483 | 30 | −108.99513 | 0.108 | 0.0368 |
